# The linear electro-optic effect: Ca5Mg4H14S2, polymorph F1

The nominal charges in Ca5Mg4H14S2 are Ca +2, Mg +2, H -1 and S -2.

The state of this polymorph that was run is F1-1.

The modes are from r²SCAN+rVV10, and the response to a field from r²SCAN, in our DFT code.

A field changes the inverse of ε∞ by r times the field, which is the linear electro-optic effect. In a field too fast for the crystal to change its shape, r has two parts. The electrons' is −4d/n⁴ along a principal axis, from the second-harmonic tensor d that was calculated with the piezoelectricity. In pm/V, with the light's pairs xx, yy, zz, yz, xz and xy as rows and the field along x, y and z as columns, it is:

```
-0.009   0.116  -0.044
-0.013   0.046   0.158
 0.007   0.170  -0.128
-0.002   0.166   0.167
-0.045  -0.002   0.007
 0.114  -0.013  -0.002
```

The ions' part comes from modes that both carry a dipole p and have a Raman tensor R. A field E moves the mode by p·E/ω², which changes ε∞ by 4πR/V times that. The dipoles and tensors are those calculated for the infrared and Raman spectra. Each mode gives the following to r₃₂, the largest entry of the whole, and to its own largest entry, in pm/V:

| cm⁻¹ | Symmetry | Size of p (e/√amu) | Size of R (Å²/√amu) | To r₃₂ | Its largest |
| --- | --- | --- | --- | --- | --- |
| 71.9 | A | 0.1629 | 0.234 | 0.1349 | 0.1349 |
| 101.0 | A | 0.1985 | 0.224 | 0.0458 | 0.0883 |
| 102.3 | A | 0.1755 | 0.062 | 0.0004 | 0.0144 |
| 107.4 | A | 0.6162 | 0.551 | 0.1340 | 0.6076 |
| 112.4 | A | 0.3028 | 0.191 | 0.0223 | 0.0810 |
| 120.4 | A | 0.1561 | 0.142 | 0.0000 | 0.0226 |
| 121.7 | A | 0.3258 | 0.254 | 0.0035 | 0.0950 |
| 123.9 | A | 0.1854 | 0.297 | -0.0093 | 0.0479 |
| 129.5 | A | 0.3453 | 0.227 | -0.0733 | 0.0870 |
| 135.8 | A | 0.2374 | 0.201 | 0.0170 | 0.0318 |
| 137.3 | A | 0.0570 | 0.166 | 0.0015 | 0.0100 |
| 139.4 | A | 0.1970 | 0.304 | 0.0390 | 0.0400 |
| 142.0 | A | 0.1689 | 0.170 | -0.0023 | 0.0189 |
| 146.8 | A | 0.4227 | 0.317 | 0.0596 | 0.1319 |
| 148.6 | A | 0.2302 | 0.267 | -0.0109 | 0.0317 |
| 152.5 | A | 0.1636 | 0.384 | 0.0158 | 0.0529 |
| 156.3 | A | 0.2546 | 0.167 | 0.0068 | 0.0241 |
| 159.4 | A | 0.3041 | 0.189 | -0.0013 | 0.0352 |
| 162.2 | A | 0.1050 | 0.291 | -0.0028 | 0.0151 |
| 163.0 | A | 0.1250 | 0.237 | -0.0177 | 0.0177 |
| 165.6 | A | 0.1426 | 0.163 | -0.0129 | 0.0129 |
| 169.5 | A | 0.1749 | 0.563 | -0.0058 | 0.0661 |
| 170.2 | A | 0.2514 | 0.313 | 0.0156 | 0.0389 |
| 173.3 | A | 0.2588 | 0.272 | -0.0114 | 0.0285 |
| 174.9 | A | 0.3607 | 0.368 | 0.0378 | 0.0590 |
| 175.9 | A | 0.1131 | 0.674 | -0.0053 | 0.0506 |
| 180.3 | A | 0.5017 | 0.753 | 0.1875 | 0.2006 |
| 185.7 | A | 0.1383 | 0.384 | -0.0028 | 0.0340 |
| 186.6 | A | 0.3551 | 0.414 | 0.0397 | 0.0887 |
| 187.8 | A | 0.2981 | 0.442 | 0.0410 | 0.0732 |
| 194.0 | A | 0.3745 | 0.514 | 0.0127 | 0.0956 |
| 195.7 | A | 0.6669 | 0.555 | -0.0050 | 0.1644 |
| 201.6 | A | 0.2826 | 0.595 | 0.0406 | 0.0651 |
| 202.8 | A | 0.2927 | 0.454 | 0.0217 | 0.0537 |
| 206.2 | A | 0.5544 | 0.420 | 0.0363 | 0.0904 |
| 207.9 | A | 0.5421 | 0.722 | 0.0843 | 0.2058 |
| 211.7 | A | 0.2069 | 0.802 | -0.0529 | 0.0573 |
| 215.3 | A | 0.3283 | 0.329 | -0.0262 | 0.0262 |
| 217.6 | A | 0.2708 | 0.305 | -0.0042 | 0.0223 |
| 223.8 | A | 0.1768 | 0.351 | -0.0099 | 0.0133 |
| 225.3 | A | 0.3205 | 0.637 | -0.0127 | 0.0514 |
| 226.7 | A | 0.4743 | 0.413 | -0.0252 | 0.0478 |
| 233.3 | A | 0.0600 | 0.627 | 0.0086 | 0.0102 |
| 233.6 | A | 0.4728 | 0.669 | 0.1234 | 0.1234 |
| 239.9 | A | 0.2371 | 1.262 | 0.0865 | 0.0865 |
| 246.5 | A | 0.1002 | 0.554 | -0.0116 | 0.0122 |
| 248.1 | A | 0.4870 | 1.703 | -0.1575 | 0.1945 |
| 257.5 | A | 0.3817 | 0.601 | -0.0036 | 0.0598 |
| 264.2 | A | 0.3241 | 0.260 | -0.0010 | 0.0231 |
| 267.9 | A | 0.6156 | 0.150 | 0.0017 | 0.0231 |
| 270.4 | A | 0.4158 | 0.523 | -0.0004 | 0.0488 |
| 274.6 | A | 0.9537 | 0.209 | 0.0017 | 0.0416 |
| 281.2 | A | 0.2097 | 0.375 | -0.0075 | 0.0202 |
| 283.5 | A | 0.2065 | 0.244 | 0.0008 | 0.0118 |
| 286.1 | A | 0.3519 | 0.286 | 0.0003 | 0.0251 |
| 290.5 | A | 0.2974 | 0.253 | 0.0063 | 0.0112 |
| 297.8 | A | 0.2309 | 0.445 | -0.0003 | 0.0203 |
| 304.6 | A | 0.0366 | 0.199 | -0.0001 | 0.0012 |
| 306.8 | A | 0.2752 | 0.980 | 0.0259 | 0.0409 |
| 309.6 | A | 0.1034 | 0.308 | 0.0008 | 0.0057 |
| 317.4 | A | 0.6026 | 0.789 | -0.0691 | 0.0915 |
| 318.8 | A | 0.3625 | 0.434 | 0.0094 | 0.0416 |
| 325.1 | A | 0.2238 | 0.794 | 0.0045 | 0.0364 |
| 410.1 | A | 0.6025 | 1.162 | -0.0327 | 0.0997 |
| 440.1 | A | 1.3554 | 1.148 | 0.1149 | 0.1149 |
| 471.3 | A | 0.7735 | 0.578 | 0.0066 | 0.0324 |
| 517.5 | A | 1.2930 | 1.665 | 0.0666 | 0.1188 |
| 537.5 | A | 2.0368 | 2.333 | 0.2818 | 0.2818 |
| 559.1 | A | 1.7390 | 1.808 | 0.0984 | 0.1778 |
| 605.6 | A | 0.5133 | 1.101 | -0.0052 | 0.0244 |
| 632.9 | A | 0.5996 | 0.916 | -0.0049 | 0.0163 |
| 643.7 | A | 1.9883 | 2.107 | 0.0209 | 0.1529 |
| 676.1 | A | 1.2238 | 3.486 | 0.1693 | 0.1693 |
| 680.5 | A | 0.6468 | 3.065 | 0.0028 | 0.0922 |
| 696.3 | A | 2.6257 | 1.222 | 0.0228 | 0.0987 |
| 710.1 | A | 1.3961 | 1.513 | 0.1068 | 0.1068 |
| 724.3 | A | 0.5258 | 1.771 | -0.0024 | 0.0454 |
| 729.8 | A | 2.4524 | 0.588 | -0.0049 | 0.0357 |
| 737.8 | A | 1.1303 | 0.932 | -0.0386 | 0.0386 |
| 740.2 | A | 2.0039 | 0.965 | -0.0128 | 0.0544 |
| 756.9 | A | 0.2122 | 1.053 | 0.0072 | 0.0072 |
| 762.9 | A | 1.7099 | 0.931 | -0.0068 | 0.0605 |
| 775.8 | A | 0.2414 | 1.243 | 0.0000 | 0.0096 |
| 799.7 | A | 0.5361 | 1.666 | -0.0234 | 0.0234 |
| 803.1 | A | 0.9997 | 0.791 | -0.0057 | 0.0289 |
| 808.3 | A | 0.7219 | 1.286 | -0.0001 | 0.0194 |
| 817.3 | A | 1.0365 | 1.374 | -0.0005 | 0.0387 |
| 822.3 | A | 1.3016 | 1.715 | 0.0144 | 0.0464 |
| 828.7 | A | 1.7457 | 2.361 | 0.1077 | 0.1077 |
| 843.3 | A | 0.6570 | 1.485 | 0.0032 | 0.0289 |
| 848.1 | A | 0.3992 | 1.203 | -0.0007 | 0.0086 |
| 852.0 | A | 1.2755 | 1.625 | 0.0051 | 0.0569 |
| 866.5 | A | 0.2251 | 1.155 | 0.0006 | 0.0065 |
| 875.9 | A | 1.0168 | 1.187 | 0.0006 | 0.0285 |
| 880.1 | A | 1.5187 | 1.242 | -0.0054 | 0.0381 |
| 886.9 | A | 0.7711 | 1.117 | 0.0033 | 0.0169 |
| 898.9 | A | 1.1417 | 1.412 | 0.0037 | 0.0381 |
| 902.3 | A | 1.0821 | 1.810 | 0.0160 | 0.0313 |
| 910.5 | A | 0.6575 | 0.964 | 0.0005 | 0.0079 |
| 915.9 | A | 1.0468 | 0.878 | -0.0003 | 0.0175 |
| 921.4 | A | 0.7268 | 1.283 | 0.0038 | 0.0225 |
| 935.0 | A | 1.2601 | 1.072 | -0.0156 | 0.0167 |
| 936.5 | A | 0.5832 | 1.698 | 0.0002 | 0.0271 |
| 939.0 | A | 1.1256 | 1.364 | -0.0084 | 0.0239 |
| 952.4 | A | 0.8280 | 0.845 | 0.0001 | 0.0123 |
| 953.4 | A | 0.6007 | 1.731 | -0.0103 | 0.0172 |
| 967.4 | A | 0.5309 | 2.312 | -0.0053 | 0.0254 |
| 969.0 | A | 0.4779 | 1.131 | -0.0078 | 0.0078 |
| 988.9 | A | 0.5398 | 1.067 | -0.0049 | 0.0114 |
| 1002.2 | A | 0.9140 | 1.661 | -0.0089 | 0.0317 |
| 1005.1 | A | 0.6542 | 0.739 | 0.0019 | 0.0073 |
| 1009.5 | A | 0.9086 | 0.840 | 0.0001 | 0.0112 |
| 1013.3 | A | 0.7272 | 0.786 | -0.0006 | 0.0083 |
| 1021.0 | A | 0.2532 | 0.830 | -0.0019 | 0.0030 |
| 1030.3 | A | 0.7715 | 1.639 | 0.0184 | 0.0184 |
| 1033.3 | A | 0.2007 | 0.573 | 0.0000 | 0.0018 |
| 1039.9 | A | 0.2275 | 1.463 | -0.0030 | 0.0073 |
| 1047.9 | A | 0.6728 | 1.694 | 0.0002 | 0.0204 |
| 1054.0 | A | 0.4693 | 1.000 | -0.0002 | 0.0060 |
| 1057.0 | A | 1.2108 | 3.078 | 0.0240 | 0.0571 |
| 1065.0 | A | 0.9915 | 0.897 | -0.0055 | 0.0166 |
| 1074.9 | A | 0.5896 | 1.431 | 0.0033 | 0.0136 |
| 1079.8 | A | 0.7650 | 1.986 | 0.0058 | 0.0262 |
| 1087.8 | A | 0.6270 | 2.281 | -0.0068 | 0.0192 |
| 1093.2 | A | 0.6783 | 0.656 | -0.0019 | 0.0050 |
| 1100.0 | A | 0.7250 | 1.195 | -0.0072 | 0.0137 |
| 1111.9 | A | 0.0698 | 0.381 | 0.0001 | 0.0003 |
| 1146.2 | A | 0.5527 | 2.875 | 0.0058 | 0.0313 |
| 1148.7 | A | 0.3848 | 1.551 | 0.0014 | 0.0092 |
| 1154.2 | A | 0.3874 | 0.770 | -0.0001 | 0.0039 |
| 1156.1 | A | 0.4027 | 1.471 | -0.0021 | 0.0093 |
| 1159.9 | A | 0.4325 | 0.881 | 0.0004 | 0.0046 |
| 1175.5 | A | 0.3359 | 1.042 | 0.0037 | 0.0037 |
| 1185.0 | A | 0.5511 | 0.903 | -0.0008 | 0.0058 |
| 1204.3 | A | 1.6470 | 2.013 | 0.0054 | 0.0501 |
| 1212.6 | A | 0.3391 | 0.791 | -0.0002 | 0.0022 |
| 1228.3 | A | 0.7022 | 3.325 | -0.0180 | 0.0209 |
| 1253.3 | A | 1.0199 | 3.202 | -0.0219 | 0.0324 |
| 1261.5 | A | 0.5876 | 2.129 | 0.0034 | 0.0147 |
| 1287.2 | A | 0.9442 | 3.106 | 0.0053 | 0.0310 |
| 1293.4 | A | 0.1205 | 1.408 | -0.0017 | 0.0017 |
| 1309.7 | A | 0.2847 | 5.567 | -0.0108 | 0.0137 |
| 1321.8 | A | 0.6330 | 1.144 | -0.0062 | 0.0066 |
| 1446.4 | A | 0.4396 | 1.977 | 0.0023 | 0.0056 |
| 1488.2 | A | 0.7647 | 4.128 | 0.0091 | 0.0175 |
| 1515.6 | A | 0.7498 | 2.587 | 0.0026 | 0.0130 |
| 1659.3 | A | 0.7419 | 0.995 | 0.0000 | 0.0053 |

Together with the electrons' part, the tensor at zero strain is:

```
-0.110   1.083   0.209
-0.081   1.698   0.788
 0.017   1.750  -0.386
-0.038   0.290   0.580
-0.021   0.000   0.010
 0.070  -0.069  -0.035
```

So r₃₂ is 0.170 from the electrons plus 1.580 from the ions, or 1.750 pm/V. The estimate for d gives an error under 0.001, an error of 0.01 Å² in each atom's Raman slopes 0.008, the tests of the frequencies 0.003 and the error of ε∞ 0.002, which is 0.008 in quadrature. A slow field also strains the crystal, which adds a part that isn't included. The light's frequency is taken as zero.

The error bars are numerical, and rounded up. They leave out the functional's own error, which is usually the larger, and all effects of temperature.
